# A search for hops corrected by DFT for F1-1: Si3SnGeO9

Its self-consistent runs
| Program | Functional | Cutoff (eV) | Cell | Å³/atom | k-points | Energy (eV) | Pressure (GPa) | Largest force (eV/Å) |
| --- | --- | --- | --- | --- | --- | --- | --- | --- |
| VASP | r2scan+rvv10 (charge +2) | 600 | Sn9Ge8Si24O72 | 13.995 | 1 | −1238.39272 | −1.202 | 0.5197 |
| VASP | r2scan+rvv10 (charge +2) | 600 | Sn9Ge8Si24O72 | 13.995 | 1 | −1238.46176 | −1.239 | 0.1746 |
| VASP | r2scan+rvv10 (charge +2) | 600 | Sn9Ge8Si24O72 | 13.995 | 1 | −1238.18375 | −1.253 | 0.6692 |
| VASP | r2scan+rvv10 (charge +2) | 600 | Sn9Ge8Si24O72 | 13.995 | 1 | −1238.26536 | −1.190 | 0.1958 |
| VASP | r2scan+rvv10 (charge +2) | 600 | Sn9Ge8Si24O72 | 13.995 | 1 | −1238.11589 | −1.160 | 0.5173 |
| VASP | r2scan+rvv10 (charge +2) | 600 | Sn9Ge8Si24O72 | 13.995 | 1 | −1238.16977 | −1.116 | 0.1159 |
| VASP | r2scan+rvv10 (charge +2) | 600 | Sn9Ge8Si24O72 | 13.995 | 1 | −1237.61811 | −1.453 | 0.6648 |
| VASP | r2scan+rvv10 (charge +2) | 600 | Sn9Ge8Si24O72 | 13.995 | 1 | −1237.65656 | −1.452 | 0.2191 |
| VASP | r2scan+rvv10 (charge +2) | 600 | Sn9Ge8Si24O72 | 13.995 | 1 | −1237.67457 | −1.422 | 0.2106 |
| VASP | r2scan+rvv10 (charge +2) | 600 | Sn9Ge8Si24O72 | 13.995 | 1 | −1237.69315 | −1.203 | 0.3832 |
| VASP | r2scan+rvv10 (charge +2) | 600 | Sn9Ge8Si24O72 | 13.995 | 1 | −1237.75239 | −1.084 | 0.1144 |
| VASP | r2scan+rvv10 (charge +2) | 600 | Sn9Ge8Si24O72 | 13.995 | 1 | −1236.33872 | −0.930 | 1.1248 |
| VASP | r2scan+rvv10 (charge +2) | 600 | Sn9Ge8Si24O72 | 13.995 | 1 | −1236.86967 | −0.938 | 0.7327 |
| VASP | r2scan+rvv10 (charge +2) | 600 | Sn9Ge8Si24O72 | 13.995 | 1 | −1237.17274 | −1.148 | 0.6335 |
| VASP | r2scan+rvv10 (charge +2) | 600 | Sn9Ge8Si24O72 | 13.995 | 1 | −1237.28259 | −1.124 | 0.6604 |
| VASP | r2scan+rvv10 (charge +2) | 600 | Sn9Ge8Si24O72 | 13.995 | 1 | −1237.37629 | −1.098 | 0.3825 |
| VASP | r2scan+rvv10 (charge +2) | 600 | Sn9Ge8Si24O72 | 13.995 | 1 | −1237.33657 | −1.020 | 1.0126 |
| VASP | r2scan+rvv10 (charge +2) | 600 | Sn9Ge8Si24O72 | 13.995 | 1 | −1237.33262 | −1.246 | 0.5909 |
| VASP | r2scan+rvv10 (charge +2) | 600 | Sn9Ge8Si24O72 | 13.995 | 1 | −1237.35943 | −1.164 | 0.4396 |
| VASP | r2scan+rvv10 (charge +2) | 600 | Sn9Ge8Si24O72 | 13.995 | 1 | −1237.37751 | −0.884 | 0.6025 |
| VASP | r2scan+rvv10 (charge +2) | 600 | Sn9Ge8Si24O72 | 13.995 | 1 | −1237.44335 | −0.906 | 0.2653 |
| VASP | r2scan+rvv10 (charge +2) | 600 | Sn9Ge8Si24O72 | 13.995 | 1 | −1237.40340 | −0.860 | 0.2513 |
